# A swap for F1-1: Al3Co2Cu9B2P2Cl36

Its self-consistent runs, the preliminary ones and those for corrections included. Energies and band edges depend on the cutoff and k-points, and different programs and functionals share no zero. A gap that is reported also takes in k-points off these meshes
| Program | Functional | Cutoff (eV) | Cell | Å³/atom | k-points | Energy (eV) | Band edges on its mesh (eV) | Pressure (GPa) | Largest force (eV/Å) |
| --- | --- | --- | --- | --- | --- | --- | --- | --- | --- |
| Our DFT code | r2scan+rvv10 (spin) | 500 | Cu9Co2Al3B2P2Cl36 | 22.904 | 6 | −112420.35046 | 4.3374 5.4738 | 0.071 | 0.0548 |
| Our DFT code | r2scan+rvv10 (spin) | 500 | Cu9Co2Al3B2P2Cl36 | 22.960 | 6 | −112420.35189 | 4.3169 5.4367 | 0.000 | 0.0021 |
| Our DFT code | r2scan+rvv10 (spin) | 500 | Cu9Co2Al3B2P2Cl36 | 22.960 | 19 | −112420.35213 | 4.3169 5.4360 | 0.000 | 0.0021 |
| Our DFT code | r2scan+rvv10 (spin) | 500 | Cu18Co4Al6B4P4Cl72 | 22.960 | 3 | −224840.64824 | 4.3334 5.4258 | 0.042 | 0.0204 |
| Our DFT code | r2scan+rvv10 (spin) | 500 | Cu18Co4Al6B4P4Cl72 | 22.960 | 3 | −224840.64548 | 4.3370 5.4078 | 0.054 | 0.0234 |
| Our DFT code | r2scan+rvv10 (spin) | 500 | Cu18Co4Al6B4P4Cl72 | 22.960 | 3 | −224840.66968 | 4.3420 5.4198 | 0.025 | 0.0234 |
| Our DFT code | r2scan+rvv10 (spin) | 500 | Cu18Co4Al6B4P4Cl72 | 22.960 | 3 | −224840.66836 | 4.3476 5.4164 | 0.026 | 0.0234 |
| Our DFT code | r2scan+rvv10 (spin) | 500 | Cu9Co2Al3B2P2Cl36 | 22.960 | 10 | −112420.35213 | 4.3170 5.4345 | 0.000 | 0.0021 |
| Our DFT code | r2scan+rvv10 (spin) | 500 | Cu9Co2Al3B2P2Cl36 | 22.960 | 19 | −112420.35213 | 4.3169 5.4359 |  |  |
| Our DFT code | r2scan+rvv10 (spin) | 500 | Cu9Co2Al3B2P2Cl36 | 22.960 | 6 | −112420.35070 | 4.3171 5.4341 | 0.000 | 0.0023 |
| Our DFT code | r2scan+rvv10 (spin) | 500 | Cu18Co4Al6B4P4Cl72 | 22.960 | 6 | −224840.67242 | 4.3432 5.4202 | 0.025 | 0.0233 |
| Our DFT code | r2scan+rvv10 (spin) | 500 | Cu18Co4Al6B4P4Cl72 | 22.960 | 6 | −224840.65111 | 4.3332 5.4252 | 0.042 | 0.0205 |
| Our DFT code | r2scan+rvv10 (spin) | 500 | Cu18Co4Al6B4P4Cl72 | 22.960 | 6 | −224840.64829 | 4.3368 5.4081 | 0.053 | 0.0233 |
| Our DFT code | r2scan+rvv10 (spin) | 500 | Cu18Co4Al6B4P4Cl72 | 22.960 | 3 | −224840.69969 | 4.3195 5.4379 | −0.002 | 0.0197 |
| Our DFT code | r2scan+rvv10 (spin) | 500 | Cu18Co4Al6B4P4Cl72 | 22.960 | 6 | −224840.70254 | 4.3192 5.4383 | −0.002 | 0.0199 |
